# Searches of neighbouring compositions: V3Sn5ClO12

DFT here is VASP in r²SCAN+rVV10. “The potential” is a learned interatomic potential.

V5Sn7ClO19, as DFT relaxed it:
P1; a 6.222, b 7.489, c 10.484, α 79.0, β 73.3, γ 78.9
V 0.938 0.302 0.993
V 0.268 0.002 0.499
V 0.670 0.927 0.240
V 0.092 0.659 0.011
V 0.772 0.946 0.503
Sn 0.600 0.670 0.002
Sn 0.790 0.332 0.296
Sn 0.877 0.034 0.760
Sn 0.435 0.287 0.011
Sn 0.247 0.619 0.707
Sn 0.375 0.031 0.762
Sn 0.149 0.935 0.232
Cl 0.395 0.719 0.372
O 0.904 0.105 0.156
O 0.930 0.556 0.903
O 0.556 0.085 0.392
O 0.011 0.854 0.613
O 0.152 0.159 0.648
O 0.611 0.894 0.862
O 0.100 0.403 0.106
O 0.618 0.404 0.107
O 0.780 0.758 0.108
O 0.428 0.061 0.153
O 0.882 0.807 0.350
O 0.416 0.553 0.906
O 0.043 0.091 0.390
O 0.466 0.851 0.616
O 0.660 0.132 0.639
O 0.121 0.860 0.850
O 0.259 0.204 0.900
O 0.765 0.208 0.899
O 0.267 0.757 0.100
V has 6 Cl/O at 1.93–2.59 Å; Sn has 5 or 6 Cl/O at 2.00–2.56 Å.

The relaxation of V5Sn7ClO19 on the coarser k-mesh, printed by the script:
step   energy/eV  volume/Å³  force/(eV/Å)  pressure/GPa  cycles
   1  -430.08242    451.136        0.3379         1.713      28
   2  -430.13288    454.651        0.1083        -0.021      19
   3  -430.13647    454.726        0.0675        -0.213      19
   4  -430.14089    454.272        0.0174         0.028      13

VASP's OSZICAR for V5Sn7ClO19, on the final 4×3×3 k-mesh:
       N       E                     dE             d eps       ncg     rms          rms(c)
DAV:   1     0.102938427789E+05    0.10294E+05   -0.58783E+04 22240   0.103E+04
DAV:   2     0.457003576899E+04   -0.57238E+04   -0.49571E+04 17720   0.249E+03
DAV:   3     0.114711080931E+04   -0.34229E+04   -0.32293E+04 20616   0.973E+02
DAV:   4    -0.372292131189E+02   -0.11843E+04   -0.11042E+04 26448   0.779E+02
DAV:   5    -0.401533711747E+03   -0.36430E+03   -0.33523E+03 26272   0.580E+02
DAV:   6    -0.519929768594E+03   -0.11840E+03   -0.11183E+03 27056   0.347E+02    0.668E+01
DAV:   7    -0.420116741720E+03    0.99813E+02   -0.41241E+02 27264   0.238E+02    0.421E+01
DAV:   8    -0.423278705417E+03   -0.31620E+01   -0.13256E+02 27360   0.153E+02    0.323E+01
DAV:   9    -0.427831102862E+03   -0.45524E+01   -0.64039E+01 27328   0.101E+02    0.281E+01
DAV:  10    -0.428348696451E+03   -0.51759E+00   -0.24957E+01 27200   0.677E+01    0.192E+01
DAV:  11    -0.429542005137E+03   -0.11933E+01   -0.10512E+01 26880   0.412E+01    0.131E+01
DAV:  12    -0.430152723531E+03   -0.61072E+00   -0.43115E+00 27112   0.241E+01    0.602E+00
DAV:  13    -0.430148386918E+03    0.43366E-02   -0.14091E+00 27184   0.235E+01    0.495E+00
DAV:  14    -0.430180436197E+03   -0.32049E-01   -0.45946E-01 27360   0.669E+00    0.301E+00
DAV:  15    -0.430160880749E+03    0.19555E-01   -0.14995E-01 26096   0.525E+00    0.243E+00
DAV:  16    -0.430151568400E+03    0.93123E-02   -0.89466E-02 26784   0.369E+00    0.128E+00
DAV:  17    -0.430156969180E+03   -0.54008E-02   -0.49008E-02 27256   0.237E+00    0.667E-01
DAV:  18    -0.430158156286E+03   -0.11871E-02   -0.13000E-02 27344   0.155E+00    0.327E-01
DAV:  19    -0.430158481104E+03   -0.32482E-03   -0.61462E-03 27280   0.132E+00    0.201E-01
DAV:  20    -0.430158800434E+03   -0.31933E-03   -0.26152E-03 27312   0.673E-01    0.910E-02
DAV:  21    -0.430158919349E+03   -0.11891E-03   -0.10002E-03 27160   0.405E-01    0.799E-02
DAV:  22    -0.430158994969E+03   -0.75620E-04   -0.34664E-04 22200   0.205E-01    0.583E-02
DAV:  23    -0.430159044105E+03   -0.49136E-04   -0.20014E-04 17176   0.133E-01    0.270E-02
DAV:  24    -0.430159050843E+03   -0.67381E-05   -0.10282E-04 15912   0.130E-01    0.307E-02
DAV:  25    -0.430159061016E+03   -0.10174E-04   -0.40267E-05 12432   0.877E-02    0.140E-02
DAV:  26    -0.430159062224E+03   -0.12075E-05   -0.27258E-05 12528   0.785E-02
   1 F= -.43015906E+03 E0= -.43015906E+03  d E =-.101307E-45  mag=     9.9999

SnO2, as DFT relaxed it:
P42/mnm; a 4.747, b 4.747, c 3.201, α 90.0, β 90.0, γ 90.0
Sn 2a 0.500 0.500 0.500
O 4f 0.194 0.806 0.500
Sn has 6 O at 2.05–2.06 Å.

The relaxation of SnO2 on the coarser k-mesh, printed by the script:
step  energy/eV  volume/Å³  force/(eV/Å)  pressure/GPa  cycles
   1  -83.33598     72.544         0.046        -0.988       8
   2  -83.33777      72.13        0.0026         0.104       9

VASP's OSZICAR for SnO2, on the final 7×5×5 k-mesh:
       N       E                     dE             d eps       ncg     rms          rms(c)
DAV:   1    -0.833416134215E+02   -0.83342E+02   -0.18759E+00  4016   0.265E+01    0.229E+00
DAV:   2    -0.833385747828E+02    0.30386E-02   -0.94879E-02  3664   0.938E+00    0.171E+00
DAV:   3    -0.833402067558E+02   -0.16320E-02   -0.10046E-02  3616   0.102E+00    0.632E-01
DAV:   4    -0.833404469205E+02   -0.24016E-03   -0.78752E-04  3856   0.850E-01    0.641E-02
DAV:   5    -0.833404718825E+02   -0.24962E-04   -0.13516E-04  3952   0.106E-01    0.181E-02
DAV:   6    -0.833404690400E+02    0.28426E-05   -0.40049E-06  3312   0.112E-01    0.559E-03
DAV:   7    -0.833404681984E+02    0.84160E-06   -0.52553E-07  2208   0.148E-02
   1 F= -.83340468E+02 E0= -.83340468E+02  d E =-.139547E-38

The lowest states of the two searches for V3Sn6ClO13, in the potential:
group  atoms  Å³/atom  meV/atom
P1        23    15.14       0.0
P1        23    15.32       4.2
P1        23    15.35       4.3
P1        46    15.48       6.0
P1        23    15.41       6.2
P1        23    15.60       6.3
P1        46    15.35      11.2
P1        46    15.56      13.5
P1        46    13.98      16.7
P1        46    14.27      18.9
P1        23    14.31      19.0
P1        46    14.34      19.6

The lowest of them:
P1; a 5.250, b 7.869, c 9.465, α 71.3, β 76.7, γ 71.8
V 0.973 0.463 0.565
V 0.172 0.034 0.574
V 0.748 0.831 0.603
Sn 0.836 0.978 0.279
Sn 0.161 0.353 0.214
Sn 0.308 0.554 0.816
Sn 0.426 0.731 0.330
Sn 0.572 0.255 0.563
Sn 0.317 0.031 0.003
Cl 0.724 0.596 0.120
O 0.942 0.290 0.439
O 0.330 0.490 0.432
O 0.207 0.215 0.664
O 0.992 0.185 0.141
O 0.535 0.972 0.188
O 0.618 0.418 0.674
O 0.160 0.818 0.173
O 0.747 0.716 0.430
O 0.552 0.076 0.445
O 0.388 0.809 0.694
O 0.105 0.896 0.441
O 0.806 0.009 0.680
O 0.993 0.596 0.697
V has 6 O at 1.90–2.21 Å; Sn has 3 or 6 Cl/O at 1.99–2.61 Å; V–V contacts of 2.87 Å.

The lowest states of the two searches for V3Sn4ClO11, in the potential:
group  atoms  Å³/atom  meV/atom
P1        38    14.32       0.0
P1        38    14.22       3.7
P1        38    14.26       6.6
P1        38    13.56       7.2
P1        38    14.23       7.3
P1        38    13.57       8.7
P1        57    13.32       9.7
P1        57    13.62      10.3
P1        57    13.30      10.4
P1        57    13.20      11.8
P1        57    12.97      13.9
P1        57    13.33      14.2

The lowest of them:
P1; a 6.108, b 7.213, c 13.696, α 87.2, β 83.5, γ 65.2
V 0.953 0.809 0.142
V 0.122 0.352 0.344
V 0.815 0.347 0.569
V 0.547 0.580 0.206
V 0.122 0.843 0.360
V 0.632 0.320 0.350
Sn 0.616 0.847 0.360
Sn 0.910 0.419 0.979
Sn 0.808 0.849 0.603
Sn 0.467 0.938 0.859
Sn 0.471 0.248 0.098
Sn 0.305 0.850 0.605
Sn 0.309 0.350 0.588
Sn 0.093 0.742 0.849
Cl 0.764 0.140 0.864
Cl 0.240 0.359 0.772
O 0.685 0.800 0.203
O 0.052 0.625 0.057
O 0.971 0.648 0.360
O 0.787 0.688 0.888
O 0.131 0.162 0.603
O 0.569 0.870 0.508
O 0.847 0.384 0.259
O 0.851 0.336 0.445
O 0.527 0.863 0.705
O 0.945 0.538 0.595
O 0.267 0.045 0.344
O 0.194 0.784 0.209
O 0.595 0.487 0.074
O 0.472 0.639 0.353
O 0.851 0.043 0.089
O 0.666 0.162 0.603
O 0.086 0.844 0.504
O 0.419 0.356 0.246
O 0.356 0.337 0.440
O 0.043 0.824 0.702
O 0.482 0.538 0.598
O 0.778 0.045 0.347
V has 4 to 6 O at 1.68–2.15 Å, not counting any longer bonds; Sn has 3 to 6 Cl/O at 2.02–2.77 Å; V–V contacts of 2.59 Å.

The lowest states of the two searches for V4Sn7Cl2O16, in the potential:
group  atoms  Å³/atom  meV/atom
P1        58    17.36       0.0
P1        58    17.40       2.1
P1        58    17.39       6.2
P1        58    17.30       6.3
P1        58    17.59       6.6
P1        58    16.72       7.4
P1        58    17.96       9.2
P1        58    17.62       9.6
P1        58    17.71       9.7
P1        58    18.14      10.3
P1        58    17.89      10.6
P1        58    17.64      11.4

The lowest of them:
P1; a 9.693, b 10.036, c 11.853, α 96.4, β 95.0, γ 117.2
V 0.358 0.125 0.880
V 0.431 0.832 0.771
V 0.758 0.361 0.916
V 0.364 0.398 0.602
V 0.209 0.780 0.295
V 0.672 0.722 0.018
V 0.277 0.519 0.269
V 0.816 0.040 0.351
Sn 0.162 0.178 0.279
Sn 0.060 0.222 0.987
Sn 0.456 0.367 0.093
Sn 0.484 0.117 0.306
Sn 0.143 0.933 0.075
Sn 0.733 0.606 0.742
Sn 0.970 0.133 0.643
Sn 0.317 0.464 0.844
Sn 0.365 0.050 0.574
Sn 0.630 0.074 0.038
Sn 0.778 0.659 0.313
Sn 0.481 0.778 0.498
Sn 0.056 0.447 0.470
Sn 0.123 0.623 0.009
Cl 0.077 0.939 0.552
Cl 0.646 0.177 0.590
Cl 0.870 0.383 0.288
Cl 0.099 0.916 0.833
O 0.771 0.691 0.916
O 0.032 0.765 0.292
O 0.217 0.331 0.150
O 0.800 0.874 0.382
O 0.478 0.570 0.993
O 0.632 0.016 0.317
O 0.311 0.919 0.195
O 0.469 0.593 0.287
O 0.668 0.887 0.010
O 0.256 0.658 0.392
O 0.918 0.087 0.239
O 0.196 0.618 0.176
O 0.314 0.655 0.806
O 0.366 0.241 0.525
O 0.891 0.487 0.029
O 0.188 0.335 0.682
O 0.456 0.979 0.884
O 0.487 0.472 0.749
O 0.372 0.133 0.739
O 0.566 0.304 0.945
O 0.365 0.858 0.630
O 0.776 0.198 0.913
O 0.405 0.562 0.553
O 0.343 0.110 0.038
O 0.598 0.839 0.756
O 0.280 0.275 0.917
O 0.183 0.372 0.368
O 0.794 0.441 0.796
O 0.750 0.713 0.149
O 0.353 0.958 0.412
O 0.936 0.178 0.476
O 0.133 0.434 0.932
V has 4 to 6 Cl/O at 1.61–2.39 Å; Sn has 3 to 6 Cl/O at 2.00–2.84 Å (uncounted ones from 2.70).

The lowest states of the two searches for V4Sn6Cl2O15, in the potential:
group  atoms  Å³/atom  meV/atom
P1        27    14.56       0.0
P1        27    14.34       3.2
P1        27    14.55       3.9
P1        27    15.57       4.3
P1        54    14.49       4.4
P1        54    15.22       4.8
P1        54    15.13      11.0
P1        54    15.38      12.2
P1        54    15.21      14.0
P1        54    15.23      14.9
P1        27    15.04      15.6
P1        54    15.21      16.4

The lowest of them:
P1; a 5.778, b 7.271, c 9.979, α 89.8, β 78.3, γ 73.6
V 0.717 0.612 0.914
V 0.750 0.366 0.236
V 0.244 0.918 0.102
V 0.719 0.777 0.187
Sn 0.251 0.418 0.096
Sn 0.206 0.312 0.744
Sn 0.732 0.116 0.923
Sn 0.758 0.783 0.588
Sn 0.201 0.820 0.758
Sn 0.223 0.091 0.437
Cl 0.661 0.180 0.429
Cl 0.254 0.516 0.330
O 0.097 0.981 0.935
O 0.061 0.604 0.791
O 0.623 0.884 0.011
O 0.376 0.883 0.576
O 0.855 0.978 0.732
O 0.734 0.570 0.323
O 0.081 0.215 0.175
O 0.389 0.904 0.264
O 0.881 0.540 0.078
O 0.373 0.647 0.039
O 0.606 0.258 0.114
O 0.846 0.345 0.854
O 0.558 0.699 0.765
O 0.378 0.270 0.911
O 0.928 0.881 0.205
V has 5 or 6 Cl/O at 1.64–2.40 Å; Sn has 3 to 6 Cl/O at 1.96–2.77 Å.

The lowest states of the two searches for V5Sn7ClO19, in the potential:
group  atoms  Å³/atom  meV/atom
P1        32    14.10       0.0
P1        32    13.67       0.8
P1        32    14.09       1.0
P1        64    13.66       1.1
P1        32    13.92       1.2
P1        32    14.00       1.2
P1        64    13.64       9.2
P1        64    13.70       9.4
P1        64    13.69      11.4
P1        64    13.63      12.6
P1        64    13.63      13.0
P1        64    13.70      14.5

The lowest of them:
P1; a 6.193, b 7.460, c 10.482, α 79.8, β 73.2, γ 78.9
V 0.938 0.301 0.994
V 0.268 0.001 0.499
V 0.668 0.930 0.240
V 0.093 0.658 0.010
V 0.773 0.948 0.503
Sn 0.601 0.670 0.000
Sn 0.783 0.334 0.297
Sn 0.877 0.031 0.761
Sn 0.435 0.287 0.013
Sn 0.247 0.620 0.702
Sn 0.376 0.028 0.763
Sn 0.148 0.938 0.231
Cl 0.395 0.723 0.370
O 0.902 0.108 0.157
O 0.930 0.553 0.902
O 0.557 0.089 0.393
O 0.012 0.853 0.612
O 0.151 0.156 0.653
O 0.614 0.888 0.859
O 0.100 0.404 0.106
O 0.618 0.407 0.107
O 0.778 0.762 0.105
O 0.426 0.065 0.155
O 0.883 0.810 0.347
O 0.419 0.549 0.907
O 0.044 0.091 0.391
O 0.468 0.851 0.614
O 0.660 0.130 0.642
O 0.123 0.857 0.847
O 0.262 0.199 0.903
O 0.763 0.203 0.903
O 0.268 0.761 0.098
V has 6 Cl/O at 1.94–2.55 Å; Sn has 5 or 6 Cl/O at 1.98–2.60 Å.

The lowest states of the two searches for V4Sn8Cl2O17, in the potential:
group  atoms  Å³/atom  meV/atom
P1        62    17.15       0.0
P1        62    18.15       1.1
P1        62    17.87       1.2
P1        62    17.86       1.5
P1        62    18.09       2.1
P1        62    17.11       2.6
P1        62    17.19       2.9
P1        62    17.15       3.0
P1        62    17.08       4.1
P1        62    18.00       4.9
P1        62    18.09       5.4
P1        62    18.23       5.7

The lowest of them:
P1; a 9.171, b 10.206, c 12.952, α 74.9, β 88.6, γ 65.8
V 0.491 0.552 0.694
V 0.836 0.715 0.951
V 0.313 0.129 0.885
V 0.102 0.439 0.791
V 0.810 0.130 0.158
V 0.402 0.338 0.424
V 0.748 0.739 0.356
V 0.545 0.051 0.282
Sn 0.808 0.493 0.162
Sn 0.141 0.697 0.227
Sn 0.254 0.644 0.939
Sn 0.160 0.240 0.085
Sn 0.068 0.641 0.491
Sn 0.476 0.386 0.181
Sn 0.772 0.404 0.896
Sn 0.045 0.977 0.002
Sn 0.183 0.245 0.601
Sn 0.606 0.138 0.743
Sn 0.828 0.068 0.443
Sn 0.760 0.692 0.647
Sn 0.600 0.006 0.057
Sn 0.068 0.796 0.679
Sn 0.389 0.968 0.475
Sn 0.753 0.437 0.505
Cl 0.891 0.119 0.795
Cl 0.491 0.641 0.141
Cl 0.275 0.723 0.387
Cl 0.027 0.189 0.380
O 0.533 0.369 0.729
O 0.303 0.473 0.283
O 0.113 0.275 0.916
O 0.558 0.590 0.799
O 0.016 0.704 0.996
O 0.360 0.067 0.045
O 0.170 0.531 0.853
O 0.574 0.169 0.143
O 0.715 0.335 0.159
O 0.828 0.533 0.988
O 0.260 0.284 0.742
O 0.612 0.585 0.591
O 0.693 0.807 0.026
O 0.678 0.611 0.354
O 0.329 0.451 0.056
O 0.882 0.486 0.768
O 0.534 0.112 0.896
O 0.816 0.020 0.058
O 0.798 0.798 0.822
O 0.635 0.904 0.416
O 0.849 0.026 0.287
O 0.536 0.378 0.475
O 0.854 0.621 0.504
O 0.536 0.225 0.325
O 0.046 0.605 0.655
O 0.299 0.675 0.646
O 0.384 0.159 0.509
O 0.650 0.890 0.220
O 0.004 0.127 0.100
O 0.212 0.430 0.500
O 0.297 0.995 0.849
O 0.995 0.848 0.511
O 0.357 0.071 0.297
O 0.970 0.692 0.334
V has 4 or 5 O at 1.61–2.04 Å, not counting any longer bonds; Sn has 3 to 6 Cl/O at 1.92–2.78 Å (uncounted ones from 2.73); V–V contacts of 2.86–2.89 Å.
